# A search for hops corrected by DFT for F1-1: Sn4B6Pb5O18

Its self-consistent runs
| Program | Functional | Cutoff (eV) | Cell | Å³/atom | k-points | Energy (eV) | Pressure (GPa) | Largest force (eV/Å) |
| --- | --- | --- | --- | --- | --- | --- | --- | --- |
| VASP | r2scan+rvv10 (charge -2) | 600 | Pb14Sn12B18O54 | 16.660 | 1 | −1695.94248 | 1.243 | 0.7139 |
| VASP | r2scan+rvv10 (charge -2) | 600 | Pb14Sn12B18O54 | 16.660 | 1 | −1696.06395 | 0.915 | 0.5521 |
| VASP | r2scan+rvv10 (charge -2) | 600 | Pb14Sn12B18O54 | 16.660 | 1 | −1696.09489 | 0.993 | 0.2015 |
| VASP | r2scan+rvv10 (charge -2) | 600 | Pb14Sn12B18O54 | 16.660 | 1 | −1695.97140 | 1.399 | 0.5136 |
| VASP | r2scan+rvv10 (charge -2) | 600 | Pb14Sn12B18O54 | 16.660 | 1 | −1696.07055 | 1.137 | 0.1751 |
| VASP | r2scan+rvv10 (charge -2) | 600 | Pb14Sn12B18O54 | 16.660 | 1 | −1694.66227 | 1.034 | 1.2665 |
| VASP | r2scan+rvv10 (charge -2) | 600 | Pb14Sn12B18O54 | 16.660 | 1 | −1694.71729 | 0.820 | 1.1373 |
| VASP | r2scan+rvv10 (charge -2) | 600 | Pb14Sn12B18O54 | 16.660 | 1 | −1694.83059 | 0.842 | 0.1655 |
| VASP | r2scan+rvv10 (charge -2) | 600 | Pb14Sn12B18O54 | 16.660 | 1 | −1694.84424 | 0.913 | 0.2247 |
| VASP | r2scan+rvv10 (charge -2) | 600 | Pb14Sn12B18O54 | 16.660 | 1 | −1694.60013 | 1.649 | 0.4934 |
| VASP | r2scan+rvv10 (charge -2) | 600 | Pb14Sn12B18O54 | 16.660 | 1 | −1694.69878 | 1.367 | 0.2593 |
| VASP | r2scan+rvv10 (charge -2) | 600 | Pb14Sn12B18O54 | 16.660 | 1 | −1694.70700 | 1.290 | 0.2804 |
| VASP | r2scan+rvv10 (charge -2) | 600 | Pb14Sn12B18O54 | 16.660 | 1 | −1694.69408 | 1.141 | 0.6038 |
| VASP | r2scan+rvv10 (charge -2) | 600 | Pb14Sn12B18O54 | 16.660 | 1 | −1694.82417 | 1.188 | 0.1350 |
| VASP | r2scan+rvv10 (charge -2) | 600 | Pb14Sn12B18O54 | 16.660 | 1 | −1694.84923 | 1.122 | 0.1798 |

Further known sources of error: the cell's limited size; forms, sites, paths or phases that the search missed.
